# A search for non-collinear orders for Eu5Mg: Eu3LuMg

Its self-consistent runs, the preliminary ones and those for corrections included. Energies and band edges depend on the program, functional, cutoff and k-points. This build of our DFT code has its own zero of energy, so its totals and levels can't be compared with an earlier build's, and its gaps can differ too
| Program | Functional | Cutoff (eV) | Cell | Å³/atom | k-points | Energy (eV) | Pressure (GPa) | Largest force (eV/Å) |
| --- | --- | --- | --- | --- | --- | --- | --- | --- |
| Our DFT code | r2scan+rvv10 (spin) | 420 | Eu5Mg1 | 37.398 | 35 | −65.59368 | 0.264 | 0.0157 |
| Our DFT code | r2scan+rvv10 (spin) | 420 | Eu5Mg1 | 37.398 | 35 | −65.35064 | 0.471 | 0.1398 |
| Our DFT code | r2scan+rvv10 (spin) | 420 | Eu5Mg1 | 37.398 | 35 | −65.32205 | 0.400 | 0.3317 |
| Our DFT code | r2scan+rvv10 (spin) | 420 | Eu5Mg1 | 37.398 | 35 | −65.31253 | 0.538 | 0.2411 |
| Our DFT code | r2scan+rvv10 (spin) | 420 | Eu10Mg2 | 37.398 | 18 | −129.77433 | 0.894 | 0.2289 |
| Our DFT code | r2scan+rvv10 (spin) | 420 | Eu10Mg2 | 37.398 | 18 | −130.50832 | 0.553 | 0.1741 |
| Our DFT code | r2scan+rvv10 (spin) | 420 | Eu10Mg2 | 37.398 | 26 | −130.34277 | 0.557 | 0.3071 |
| Our DFT code | r2scan+rvv10 (spin) | 420 | Eu10Mg2 | 37.398 | 20 | −130.92688 | 0.506 | 0.2796 |
| Our DFT code | r2scan+rvv10 (spin) | 420 | Eu10Mg2 | 37.398 | 20 | −130.68930 | 0.444 | 0.2926 |
| Our DFT code | r2scan+rvv10 (spin) | 420 | Eu10Mg2 | 37.398 | 26 | −130.03567 | 0.673 | 0.2417 |
| Our DFT code | r2scan+rvv10 (spin) | 420 | Eu10Mg2 | 37.398 | 20 | −130.91119 | 0.446 | 0.2627 |
| Our DFT code | r2scan+rvv10 (spin) | 420 | Eu10Mg2 | 37.398 | 20 | −130.37561 | 0.711 | 0.3367 |
| Our DFT code | r2scan+rvv10 (non-collinear) | 420 | Eu15Mg3 | 37.398 | 14 | −196.87125 |  |  |
| Our DFT code | r2scan+rvv10 (spin) | 500 | Eu5Mg1 | 37.398 | 64 | −65.59365 | 0.239 | 0.0140 |
| Our DFT code | r2scan+rvv10 (non-collinear) | 500 | Eu15Mg3 | 38.384 | 24 | −196.89926 | −0.030 | 0.0096 |
| Our DFT code | r2scan+rvv10 (spin) | 500 | Eu15Mg3 | 38.384 | 24 | −196.66189 | −0.038 | 0.2875 |

Further known sources of error: an incomplete relaxation.
